# Local structure and the atoms' vibrations: CeV3SbF20, polymorph S9

The nominal charges in CeV3SbF20 are Ce +3, V +4, Sb +5 and F -1.

Local structure and the atoms' vibrations of polymorph S9: near contacts, from the learned potential's harmonic phonons
| Pair | Contacts in the primitive cell | Mean length (Å) | Static variance (Å²) | Thermal σ² at 20 K (Å²) | At 300 K | Range of lengths (Å) | Range of σ² at 300 K |
| --- | --- | --- | --- | --- | --- | --- | --- |
| V–F | 36 | 1.854 | 0.0108 | 0.0023 | 0.0031 | 1.674 to 2.027 | 0.0016 to 0.0056 |
| Sb–F | 12 | 1.886 | 0.0023 | 0.0016 | 0.0019 | 1.840 to 1.969 | 0.0016 to 0.0026 |
| Ce–F | 15 | 2.384 | 0.0060 | 0.0032 | 0.0074 | 2.309 to 2.586 | 0.0048 to 0.0212 |

The atoms' vibrations in S9, where β is the reduced partition function ratio for a nominal isotope one unit heavier than the element's mean mass
| Element | Kinetic energy at 300 K (meV) | Mean force constant (N/m) | 1000 ln β per mass unit at 300 K | At 600 K |
| --- | --- | --- | --- | --- |
| F | 48.49 | 165 | 18.78 | 5.11 |
| V | 51.58 | 593 | 9.53 | 2.63 |
| Sb | 46.61 | 862 | 2.47 | 0.68 |
| Ce | 40.72 | 223 | 0.53 | 0.14 |

Limits and warnings
The motion is harmonic, so the peaks are symmetric. These values have no error bar of their own.
The potential has no spins, so magnetic order, its heat capacity and its coupling to the lattice are left out.
In S9 50% of the rms force at 600 K isn't harmonic, so its values at that temperature and above are rough.
For F in S9 42% of the rms force isn't harmonic at 300 K, so that element's motion is rough from there.
No separate long-range electric term is added to the phonons, so the splitting of longitudinal from transverse optical modes is missing at Γ and rough near it.

Wall time and hardware
The phonons, the pair distributions and the neutron spectra together, in the learned potential, for S9 (50 atoms in the cell): 102 s on one H100 and 20 CPU cores, both shared with up to five other calculations.
